# Charges and bonding: ZnSb12O19, polymorph S153

Calculated with VASP (r²SCAN+rVV10, r²SCAN and HSE06).

The nominal charges in ZnSb12O19 are Zn +2, Sb +3 and O -2.

Charges and bonding of ZnSb12O19 in polymorph S153
Structure: S153 (P1), 64 atoms
Method: Bader basins of the density in r²SCAN with rVV10, by critic2

Bader charges (e) and basin volumes (Å³), as each element's mean (± is the change with lighter settings and to HSE06, and at least 0.01)
Zn: +1.33 ± 0.01, nominal charge +2, volume 10.1
Sb: +1.92 ± 0.03, nominal charge +3, volume 22.1, sites from +1.86 to +1.97
O: -1.28 ± 0.02, nominal charge -2, volume 15.0, sites from -1.31 to -1.26
Nominal charges are assumed with the formula, for every polymorph alike, and need not be this structure's oxidation states

Hirshfeld charges (e), as each element's mean
Zn +0.39, Sb +0.50, O -0.34

Least density on the line between neighbours (e/Å³), as a mean, with their mean distance and the ELF there
Sb–O: 0.79 at 2.01 Å, ELF 0.38
Zn–O: 0.59 at 1.98 Å, ELF 0.19

Range of the smooth density's electrostatic energy at the nuclei, among each element's sites (eV; not core levels: no exchange, correlation or one-centre terms)
Zn 0.27, Sb 0.71, O 1.25

Wall time and hardware
Rough PBE steps, only to start the orbitals (for the charges), in VASP at 600 eV, 64 atoms of S153 (P1), 4 k-points, 364 bands: 1247 s on 16 CPU cores (Intel(R) Xeon(R) Processor)
r²SCAN+rVV10, self-consistent (for the charges), in VASP at 600 eV, 64 atoms of S153 (P1), 4 k-points, 364 bands: 1201 s on 16 CPU cores (Intel(R) Xeon(R) Processor)
r²SCAN+rVV10, ELF of converged orbitals (for the charges), in VASP at 600 eV, 64 atoms of S153 (P1), 4 k-points, 364 bands: 19 s on 16 CPU cores (Intel(R) Xeon(R) Processor)
Rough PBE steps, only to start the orbitals (for the charges' error bars), in VASP at 500 eV, 64 atoms of S153 (P1), 4 k-points, 364 bands: 571 s on 16 CPU cores (AMD EPYC)
r²SCAN, self-consistent (for the charges' error bars), in VASP at 500 eV, 64 atoms of S153 (P1), 4 k-points, 364 bands: 514 s on 16 CPU cores (AMD EPYC)
HSE06, self-consistent from converged r²SCAN orbitals (for the charges' error bars), in VASP at 500 eV, 64 atoms of S153 (P1), 4 k-points, 344 bands: 9340 s on 16 CPU cores (AMD EPYC)
Bader basins in critic2, 64 atoms of S153 (P1), grid 120×144×360: 20.6 s with 16 CPU threads (Intel(R) Xeon(R) Processor)
Hirshfeld charges in critic2, 64 atoms of S153 (P1), grid 120×144×360: 26.8 s with 16 CPU threads (Intel(R) Xeon(R) Processor)
